# A search for the first decomposition for S9: TaTlRuO5

Its self-consistent runs, the preliminary ones and those for corrections included. Energies and band edges depend on the cutoff and k-points, and different programs and functionals share no zero
| Program | Functional | Cutoff (eV) | Cell | Å³/atom | k-points | Energy (eV) | Pressure (GPa) | Largest force (eV/Å) |
| --- | --- | --- | --- | --- | --- | --- | --- | --- |
| VASP | r2scan+rvv10 (spin) | 500 | Ru2O4 | 10.396 | 15 | −80.16348 |  | 0.1386 |
| VASP | r2scan+rvv10 | 600 | Ru2O4 | 10.327 | 24 | −80.19025 | −0.016 | 0.0177 |
| VASP | r2scan+rvv10 (spin) | 500 | Ru2O4 | 10.327 | 33 | −80.16431 |  | 0.0301 |
| VASP | r2scan+rvv10 | 500 | Ru2O4 | 10.327 | 33 | −80.16432 |  | 0.0307 |
| VASP | r2scan+rvv10 (spin) | 500 | Ru2O4 | 10.327 | 33 | −80.23112 |  | 0.1119 |
| VASP | r2scan+rvv10 (spin) | 500 | Ru4O8 | 10.327 | 18 | −160.34612 |  | 0.3555 |
| VASP | r2scan+rvv10 (spin) | 500 | Ru4O8 | 10.327 | 32 | −160.32042 |  | 0.1981 |
| VASP | r2scan+rvv10 (spin) | 500 | Ru4O8 | 10.327 | 17 | −160.34830 |  | 0.3839 |
| VASP | r2scan+rvv10 (spin) | 600 | Ru4O8 | 10.333 | 13 | −160.41012 | 0.019 | 0.0025 |
| VASP | r2scan+rvv10 (spin) | 600 | Ru4O8 | 10.324 | 13 | −160.40806 | −0.023 | 0.0008 |
| VASP | r2scan+rvv10 (spin) | 600 | Ru2O4 | 10.422 | 24 | −80.24957 | 0.023 | 0.0257 |
| VASP | r2scan+rvv10 (spin) | 600 | Ru2O4 | 10.422 | 84 | −80.25477 | −0.007 | 0.0274 |
| VASP | r2scan+rvv10 (spin) | 500 | Ta8Tl8O24 | 15.088 | 6 | −1065.60578 |  | 0.1362 |
| VASP | r2scan+rvv10 | 600 | Ta8Tl8O24 | 14.961 | 4 | −1065.70074 | 0.033 | 0.0146 |
| VASP | r2scan+rvv10 | 600 | Ta8Tl8O24 | 14.961 | 14 | −1065.68784 | 0.064 | 0.0097 |
| VASP | r2scan+rvv10 (spin) | 500 | Tl4O1 | 26.755 | 14 | −217.86757 |  | 0.1936 |
| VASP | r2scan+rvv10 | 600 | Tl4O1 | 25.456 | 20 | −218.00719 | 0.021 | 0.0103 |
| VASP | r2scan+rvv10 | 600 | Tl4O1 | 25.456 | 112 | −218.01693 | 0.035 | 0.0680 |
| VASP | r2scan+rvv10 (spin) | 500 | Tl8O6 | 20.018 | 8 | −466.07399 |  | 0.1276 |
| VASP | r2scan+rvv10 | 600 | Tl8O6 | 19.393 | 6 | −466.10870 | 0.031 | 0.0059 |
| VASP | r2scan+rvv10 | 600 | Tl8O6 | 19.393 | 28 | −466.11167 | −0.011 | 0.0152 |
| VASP | r2scan+rvv10 (spin) | 500 | Tl4O2 | 23.968 | 8 | −226.03587 |  | 0.0510 |
| VASP | r2scan+rvv10 | 600 | Tl4O2 | 22.494 | 8 | −226.08005 | −0.036 | 0.0064 |
| VASP | r2scan+rvv10 | 600 | Tl4O2 | 22.494 | 21 | −226.05243 | 0.107 | 0.0458 |
| VASP | r2scan+rvv10 (spin) | 500 | Tl4O2 | 23.996 | 14 | −226.00583 |  | 0.0590 |
| VASP | r2scan+rvv10 | 600 | Tl4O2 | 22.667 | 14 | −226.04486 | −0.037 | 0.0040 |
| VASP | r2scan+rvv10 | 600 | Tl4O2 | 22.667 | 48 | −226.04847 | −0.072 | 0.0282 |
| VASP | r2scan+rvv10 (spin) | 500 | Tl4Ta20O52 | 13.655 | 4 | −1750.86357 |  | 0.2821 |
| VASP | r2scan+rvv10 | 600 | Tl4Ta20O52 | 13.494 | 3 | −1751.04080 | 0.006 | 0.0182 |
| VASP | r2scan+rvv10 | 600 | Tl4Ta20O52 | 13.494 | 12 | −1751.05434 | −0.009 | 0.0147 |
